# Thermal conductivity of the lattice: TiMn2Se4O2, polymorph S2

The nominal charges in TiMn2Se4O2 are Ti +4, Mn +4, Se -2 and O -2.

Thermal conductivity of the lattice of polymorph S2, from three-phonon and isotope scattering in the learned potential (phono3py, relaxation times, with the terms between branches)
Polymorph S2's values are those of ordering S2 (P2_1, 18 atoms) alone. It stands for 100% of the weight at 300 K, which is its own and that of any other orderings that weren't calculated and are assigned to it. It is periodic, so disorder among the sites isn't included.
| T (K) | Mean over directions (W/(m K)) | Share from coherence between branches |
| --- | --- | --- |
| 100 | 3.23 | 5% |
| 200 | 1.70 | 14% |
| 300 | 1.28 | 22% |
| 600 | 0.863 | 40% |
| 900 | 0.726 | 52% |

At 300 K, in W/(m K)
| Mean | Error bar | Along a | Along b | Along c | Mean with 30 nm grains |
| --- | --- | --- | --- | --- | --- |
| 1.3 | ±0.3 | 1.32 | 1.54 | 0.973 | 0.935 |

Sources of the error bar of S2, added in quadrature
| Source | Arithmetic | Change (W/(m K)) |
| --- | --- | --- |
| Mesh, carried on to an endless one | (1.276 − 1.183)/(∛(420/168) − 1) | 0.260 |
| Range of the constants | 1.319 − 1.183 | 0.136 |

Diffusivity κ/C and effusivity √(κC) of S2, from the mean conductivity and the harmonic heat capacity
| T (K) | κ (W/(m K)) | C (MJ/(m³ K)) | Diffusivity (mm²/s) | Effusivity (W √s/(m² K)) |
| --- | --- | --- | --- | --- |
| 100 | 3.23 | 1.27 | 2.55 | 2020 |
| 300 | 1.28 | 2.04 | 0.624 | 1610 |
| 600 | 0.863 | 2.22 | 0.388 | 1390 |

The modes of S2 at 300 K, with medians weighted by the heat carried as particles
| Median frequency (THz) | Speed (km/s) | Lifetime (ps) | Mean free path (nm) |
| --- | --- | --- | --- |
| 1.4 | 2.24 | 6.9 | 15 |

Anharmonicity of S2
| T (K) | Width ÷ frequency, capped at 100%, mean by heat capacity | Heat capacity in overdamped modes | Anharmonic share of the rms force |
| --- | --- | --- | --- |
| 100 | 0.8% | 0.0% | 18% |
| 300 | 2.6% | 0.0% | 25% |
| 600 | 5.2% | 0.0% | 33% |

Limits and warnings
The bar is the mean's alone, and covers the mesh and the range of the third-order constants, but those constants weren't tested against DFT for S2. It doesn't cover the harmonic supercell's size, four-phonon scattering, the shift of frequencies with temperature or defects, which may matter more.
A screw axis or glide plane pairs bands on the zone's faces. Where the mesh has points there, their heat can be counted as coherence, so that share may be too high and the particle part too low. The total is hardly affected, but the figures for grains and free paths rest on the particle part.
The potential has no spins, so magnetic order, its heat capacity and its coupling to the lattice are left out.
For Mn in S2 44% of the rms force isn't harmonic at 600 K, so that element's motion is rough from there.
No separate long-range electric term is added to the phonons, so the splitting of longitudinal from transverse optical modes is missing at Γ and rough near it.
The values are for a perfect crystal, and assume that the phase survives at each temperature.

Wall time and hardware
The test of anharmonicity, the third-order constants and phono3py's three runs, in the learned potential, for S2 (18 atoms in the cell): 361 s on one H100 and 20 CPU cores, both shared with up to five other calculations.


The mesh misses the longest sound waves, which its part of the bar doesn't cover. In other structures that left the conductivity
  too low as a rule, most of all when cold.